# A search for the first reaction for S1: Ce3Tl2Zn2O9

Its self-consistent runs, the preliminary ones and those for corrections included. Energies and band edges depend on the program, functional, cutoff and k-points. VASP's pressures are less well converged than its energies
| Program | Functional | Cutoff (eV) | Cell | Å³/atom | k-points | Energy (eV) | Pressure (GPa) | Largest force (eV/Å) |
| --- | --- | --- | --- | --- | --- | --- | --- | --- |
| VASP | r2scan+rvv10 (spin) | 500 | Ce1O2 | 13.376 | 10 | −53.44395 |  | 0.0000 |
| VASP | r2scan+rvv10 | 600 | Ce1O2 | 13.320 | 8 | −53.45050 | −0.011 | 0.0000 |
| VASP | r2scan+rvv10 | 600 | Ce1O2 | 13.320 | 29 | −53.45073 | −0.040 | 0.0000 |
| VASP | r2scan+rvv10 (spin) | 500 | Tl4O2 | 23.968 | 8 | −226.03587 |  | 0.0510 |
| VASP | r2scan+rvv10 | 600 | Tl4O2 | 22.494 | 8 | −226.08005 | −0.036 | 0.0065 |
| VASP | r2scan+rvv10 | 600 | Tl4O2 | 22.494 | 21 | −226.05243 | 0.112 | 0.0413 |
| VASP | r2scan+rvv10 (spin) | 500 | Zn2O2 | 11.788 | 21 | −35.15906 |  | 0.0176 |
| VASP | r2scan+rvv10 | 600 | Zn2O2 | 11.757 | 10 | −35.15202 | −0.087 | 0.0009 |
| VASP | r2scan+rvv10 | 600 | Zn2O2 | 11.757 | 48 | −35.15797 | −0.015 | 0.0007 |
| VASP | r2scan+rvv10 (spin) | 500 | Zn1Cu15 | 11.592 | 9 | −166.67944 |  | 0.0452 |
| VASP | r2scan+rvv10 | 600 | Zn1Cu15 | 11.408 | 10 | −166.81502 | 0.122 | 0.0033 |
| VASP | r2scan+rvv10 (spin) | 500 | Zn1Cu15 | 11.408 | 30 | −167.12750 |  | 0.0327 |
| VASP | r2scan+rvv10 | 500 | Zn1Cu15 | 11.408 | 30 | −167.12751 |  | 0.0356 |
| VASP | r2scan+rvv10 | 600 | Zn1Cu15 | 11.408 | 40 | −167.03288 | −0.372 | 0.0231 |
| VASP | r2scan+rvv10 (spin) | 500 | Tl2Cu4O4 | 15.017 | 11 | −177.37062 |  | 0.2411 |
| VASP | r2scan+rvv10 (spin) | 600 | Tl2Cu4O4 | 14.679 | 11 | −177.37450 | 0.062 | 0.0044 |
| VASP | r2scan+rvv10 (spin) | 600 | Tl2Cu4O4 | 14.679 | 42 | −177.37638 | −0.026 | 0.0052 |
| VASP | r2scan+rvv10 | 500 | Tl2Cu4O4 | 14.679 | 17 | −176.92592 |  | 0.1206 |
| VASP | r2scan+rvv10 (spin) | 500 | Tl2Cu4O4 | 14.679 | 17 | −177.39845 |  | 0.0059 |
| VASP | r2scan+rvv10 (spin) | 500 | Tl2Cu4O4 | 14.679 | 17 | −177.36556 |  | 0.0430 |
| VASP | r2scan+rvv10 (spin) | 500 | Tl4Cu8O8 | 14.679 | 14 | −354.81322 |  | 0.0878 |
| VASP | r2scan+rvv10 (spin) | 500 | Tl2Cu4O4 | 14.679 | 18 | −177.39736 |  | 0.0081 |
| VASP | r2scan+rvv10 (spin) | 500 | Tl4Cu8O8 | 14.679 | 12 | −354.79165 |  | 0.0118 |
| VASP | r2scan+rvv10 (spin) | 500 | Tl4Cu8O8 | 14.679 | 12 | −354.74129 |  | 0.0343 |
| VASP | r2scan+rvv10 (spin) | 600 | Tl4Cu8O8 | 14.679 | 24 | −354.77458 | −0.083 | 0.0884 |
| VASP | r2scan+rvv10 (spin) | 500 | Cu14Zn1 | 11.590 | 13 | −156.57644 |  | 0.0493 |
| VASP | r2scan+rvv10 | 600 | Cu14Zn1 | 11.389 | 17 | −156.46633 | 0.074 | 0.0010 |
| VASP | r2scan+rvv10 (spin) | 500 | Cu14Zn1 | 11.389 | 44 | −156.55083 |  | 0.0083 |
| VASP | r2scan+rvv10 | 500 | Cu14Zn1 | 11.389 | 44 | −156.55082 |  | 0.0084 |
| VASP | r2scan+rvv10 | 600 | Cu14Zn1 | 11.389 | 88 | −156.41289 | 0.105 | 0.0088 |
